# Charges and bonding: Zn5Fe5Co5Br24O3, polymorph S526

The nominal charges in Zn5Fe5Co5Br24O3 are Zn +2, Fe +2, Co +2, Br -1 and O -2.

Charges and bonding of Zn5Fe5Co5Br24O3 in polymorph S526
Structure: S526 (P1), 42 atoms
Spins: collinear, with opposed sublattices, the lowest order found in this cell; U − J: Fe 2.1 eV, Co 2.3 eV, as calculated in VASP for this composition, chosen within the range tried to match HSE06's moment
Method: Bader basins of the density in r²SCAN+U with rVV10, by critic2

Bader charges (e) and basin volumes (Å³), as each element's mean (± is the change with lighter settings and to HSE06, and at least 0.01)
Zn: +1.09 ± 0.01, nominal charge +2, volume 11.8, sites from +1.07 to +1.15
Fe: +1.28 ± 0.01, nominal charge +2, volume 11.5, sites from +1.23 to +1.38
Co: +1.13 ± 0.01, nominal charge +2, volume 11.4, sites from +1.11 to +1.14
Br: -0.57 ± 0.01, nominal charge -1, volume 32.6, sites from -0.59 to -0.48
O: -1.29 ± 0.01, nominal charge -2, volume 13.8, sites from -1.31 to -1.26
Nominal charges are assumed with the formula, for every polymorph alike, and need not be this structure's oxidation states

Hirshfeld charges (e), as each element's mean
Zn +0.32, Fe +0.21, Co +0.17, Br -0.10, O -0.35

Least density on the line between neighbours (e/Å³), as a mean, with their mean distance and the ELF there
Fe–O: 0.66 at 1.95 Å, ELF 0.19
Zn–O: 0.65 at 1.94 Å, ELF 0.23
Co–O: 0.53 at 2.02 Å, ELF 0.15
Zn–Br: 0.35 at 2.54 Å, ELF 0.24
Co–Br: 0.31 at 2.58 Å, ELF 0.19
Fe–Br: 0.30 at 2.61 Å, ELF 0.19
Fe–Co: 0.29 at 2.50 Å, ELF 0.21

Range of the smooth density's electrostatic energy at the nuclei, among each element's sites (eV; not core levels: no exchange, correlation or one-centre terms)
Zn 0.59, Fe 0.44, Co 0.85, Br 0.89, O 0.60

Moments of 0.1 μB or more, in spheres (radii O 0.83 Å, Fe 0.83 Å, Co 0.90 Å; the spin outside is missed, so projected moments can be larger)
Fe +3.17, +3.20, -3.20, -3.29, -3.20; Co -2.52, -2.52, -2.40, +2.51, -2.52; O -0.11

Wall time and hardware
r²SCAN+rVV10+U, self-consistent (for the charges), in VASP at 600 eV, 42 atoms of S526 (P1), 5 k-points, 255 bands: 1766 s on 60 CPU cores (AMD EPYC)
r²SCAN+rVV10+U, ELF of converged orbitals (for the charges), in VASP at 600 eV, 42 atoms of S526 (P1), 5 k-points, 255 bands: 9 s on 60 CPU cores (AMD EPYC)
r²SCAN+U, self-consistent (for the charges' error bars), in VASP at 500 eV, 42 atoms of S526 (P1), 4 k-points, 250 bands: 2922 s on 16 CPU cores (Intel(R) Xeon(R) Processor)
HSE06, self-consistent from converged r²SCAN+U orbitals (for the charges' error bars), in VASP at 500 eV, 42 atoms of S526 (P1), 4 k-points, 232 bands: 7558 s on 16 CPU cores (Intel(R) Xeon(R) Processor)
Bader basins in critic2, 42 atoms of S526 (P1), grid 108×108×480: 10.4 s with 16 CPU threads (AMD EPYC)
Hirshfeld charges in critic2, 42 atoms of S526 (P1), grid 108×108×480: 13.8 s with 16 CPU threads (AMD EPYC)
